# Thermal conductivity of the lattice: LiInAgAuI6, polymorph S101

The nominal charges in LiInAgAuI6 are Li +1, In +3, Ag +1, Au +1 and I -1.

Thermal conductivity of the lattice of polymorph S101, from three-phonon and isotope scattering in the learned potential (phono3py, relaxation times, with the terms between branches)
| T (K) | Mean over directions (W/(m K)) | Share from coherence between branches |
| --- | --- | --- |
| 100 | 0.397 | 16% |
| 200 | 0.251 | 33% |
| 300 | 0.205 | 45% |
| 600 | 0.163 | 65% |
| 900 | 0.153 | 75% |

At 300 K, in W/(m K)
| Mean | Error bar | Along a | Along b | Along c | Mean with 30 nm grains |
| --- | --- | --- | --- | --- | --- |
| 0.205 | ±0.019 | 0.260 | 0.182 | 0.192 | 0.186 |

Sources of the error bar of S101, added in quadrature
| Source | Arithmetic | Change (W/(m K)) |
| --- | --- | --- |
| Mesh, carried on to an endless one | (0.205 − 0.200)/(∛(297/144) − 1) | 0.018 |
| Range of the constants | 0.195 − 0.200 | −0.005 |

Diffusivity κ/C and effusivity √(κC) of S101, from the mean conductivity and the harmonic heat capacity
| T (K) | κ (W/(m K)) | C (MJ/(m³ K)) | Diffusivity (mm²/s) | Effusivity (W √s/(m² K)) |
| --- | --- | --- | --- | --- |
| 100 | 0.397 | 0.924 | 0.430 | 610 |
| 300 | 0.205 | 1.11 | 0.185 | 480 |
| 600 | 0.163 | 1.13 | 0.144 | 430 |

The modes of S101 at 300 K, with medians weighted by the heat carried as particles
| Median frequency (THz) | Speed (km/s) | Lifetime (ps) | Mean free path (nm) |
| --- | --- | --- | --- |
| 0.5 | 0.76 | 5.0 | 3.5 |

Anharmonicity of S101
| T (K) | Width ÷ frequency, capped at 100%, mean by heat capacity | Heat capacity in overdamped modes | Anharmonic share of the rms force |
| --- | --- | --- | --- |
| 100 | 2.4% | 0.0% | 22% |
| 300 | 6.9% | 0.0% | 39% |
| 600 | 13.8% | 0.0% | 77% |

Limits and warnings
The bar is the mean's alone, and covers the mesh and the range of the third-order constants, but those constants weren't tested against DFT for S101. It doesn't cover the harmonic supercell's size, four-phonon scattering, the shift of frequencies with temperature or defects, which may matter more.
The formula for the coherence counts beating within one layer, chain or molecular unit as flow, even where no force joins that unit to the next. So it can overstate the conductivity across weak bonds, and with it the mean, which the bar doesn't cover.
The terms between branches here have Lorentzian lines, which overstate the pairs of modes that lie far apart in frequency, most of all when hot. The bar doesn't cover that either.
In S101 77% of the rms force at 600 K isn't harmonic, so its values at that temperature and above are rough.
For Ag in S101 66% of the rms force isn't harmonic at 300 K, so that element's motion is rough from there.
No separate long-range electric term is added to the phonons, so the splitting of longitudinal from transverse optical modes is missing at Γ and rough near it.
The values are for a perfect crystal, and assume that the phase survives at each temperature.

Wall time and hardware
The test of anharmonicity, the third-order constants and phono3py's three runs, in the learned potential, for S101 (20 atoms in the cell): 461 s on one H100 and 20 CPU cores, both shared with up to five other calculations.




Further known sources of error: the mesh of k-points or wave vectors.